# A comparison of methods: LiGaPdI4 (part 2 of 2)

The nominal charges in LiGaPdI4 are Li +1, Ga +1, Pd +2 and I -1.

VASP's OUTCAR for polymorph S306, relaxed in r2SCAN+D3(BJ)
  FREE ENERGIE OF THE ION-ELECTRON SYSTEM (eV)
  ---------------------------------------------------
  free  energy   TOTEN  =      -282.33629052 eV
  energy  without entropy=     -282.33629052  energy(sigma->0) =     -282.33629052
 Edisp (eV)   -1.94864
  in kB      -1.75962    -2.02781    -1.94208    -0.00946    -0.05840    -0.00395
  external pressure =       -1.91 kB  Pullay stress =        0.00 kB
 VOLUME and BASIS-vectors are now :
 -----------------------------------------------------------------------------
  energy-cutoff  :      600.00
  volume of cell :      454.94
      direct lattice vectors                 reciprocal lattice vectors
     6.554074535 -0.004114853 -0.007580321     0.152576720 -0.000026984 -0.000091561
     0.001516993  8.443537775  0.039539784     0.000042918  0.118561377 -0.027251727
     0.005273151  1.891608555  8.229641253     0.000140332 -0.000569660  0.121642828
  length of vectors
     6.554080211  8.443630490  8.444240989     0.152576750  0.121653025  0.121644243

VASP's OUTCAR for polymorph S306, relaxed in r2SCAN+D4
  FREE ENERGIE OF THE ION-ELECTRON SYSTEM (eV)
  ---------------------------------------------------
  free  energy   TOTEN  =      -281.83371985 eV
  energy  without entropy=     -281.83371985  energy(sigma->0) =     -281.83371985
  Edisp (eV):   -1.41682
  in kB      -1.81846    -2.23509    -2.23652     0.02053     0.08004     0.01640
  external pressure =       -2.10 kB  Pullay stress =        0.00 kB
 VOLUME and BASIS-vectors are now :
 -----------------------------------------------------------------------------
  energy-cutoff  :      600.00
  volume of cell :      464.07
      direct lattice vectors                 reciprocal lattice vectors
     6.594941961  0.003413804 -0.013104290     0.151631535 -0.000202043  0.000036736
     0.011320276  8.502488125  0.036972219    -0.000114652  0.117730324 -0.027030634
     0.000527347  1.902062918  8.284320055     0.000240365 -0.000525740  0.120830660
  length of vectors
     6.594955863  8.502576045  8.499870728     0.151631674  0.120793615  0.120832043

VASP's OUTCAR for polymorph S306, relaxed in r2SCAN+rVV10
  FREE ENERGIE OF THE ION-ELECTRON SYSTEM (eV)
  ---------------------------------------------------
  free  energy   TOTEN  =      -276.41808330 eV
  energy  without entropy=     -276.41808330  energy(sigma->0) =     -276.41808330
  in kB      -1.73105    -2.29413    -2.23224    -0.06532     0.14680    -0.04461
  external pressure =       -2.09 kB  Pullay stress =        0.00 kB
 VOLUME and BASIS-vectors are now :
 -----------------------------------------------------------------------------
  energy-cutoff  :      600.00
  volume of cell :      454.45
      direct lattice vectors                 reciprocal lattice vectors
     6.519468005  0.000565649 -0.003049184     0.153386709 -0.000275713 -0.000135061
     0.015236660  8.453045834  0.048050281    -0.000022407  0.118448015 -0.025934459
     0.010519690  1.807801899  8.256594429     0.000056777 -0.000689425  0.121266190
  length of vectors
     6.519468742  8.453196133  8.452195569     0.153387017  0.121253985  0.121268163

VASP's OUTCAR for polymorph S589, relaxed in r2SCAN+D3(BJ)
  FREE ENERGIE OF THE ION-ELECTRON SYSTEM (eV)
  ---------------------------------------------------
  free  energy   TOTEN  =      -282.25774127 eV
  energy  without entropy=     -282.25774127  energy(sigma->0) =     -282.25774127
 Edisp (eV)   -2.03321
  in kB      -1.66154    -1.58594    -1.49555     0.00000     0.00000    -0.03141
  external pressure =       -1.58 kB  Pullay stress =        0.00 kB
 VOLUME and BASIS-vectors are now :
 -----------------------------------------------------------------------------
  energy-cutoff  :      600.00
  volume of cell :      434.98
      direct lattice vectors                 reciprocal lattice vectors
    -0.433160827  0.000000000  7.308980230    -0.000076911 -0.000000000  0.136813434
     7.181508270 -4.143316591  0.004037172     0.069620938 -0.120676272  0.004126029
     7.181508270  4.143316591  0.004037172     0.069620938  0.120676272  0.004126029
  length of vectors
     7.321804444  8.291028266  8.291028266     0.136813456  0.139380278  0.139380278

VASP's OUTCAR for polymorph S589, relaxed in r2SCAN+D4
  FREE ENERGIE OF THE ION-ELECTRON SYSTEM (eV)
  ---------------------------------------------------
  free  energy   TOTEN  =      -281.73008608 eV
  energy  without entropy=     -281.73008608  energy(sigma->0) =     -281.73008608
  Edisp (eV):   -1.47309
  in kB      -1.79704    -1.81306    -1.81190     0.00000    -0.00000     0.00314
  external pressure =       -1.81 kB  Pullay stress =        0.00 kB
 VOLUME and BASIS-vectors are now :
 -----------------------------------------------------------------------------
  energy-cutoff  :      600.00
  volume of cell :      443.24
      direct lattice vectors                 reciprocal lattice vectors
    -0.480460446  0.000000000  7.402946540     0.000721605 -0.000000000  0.135128181
     7.244842301 -4.133614452 -0.038688532     0.069038542 -0.120959515  0.004480687
     7.244842301  4.133614452 -0.038688532     0.069038542  0.120959515  0.004480687
  length of vectors
     7.418521397  8.341223244  8.341223244     0.135130108  0.139347053  0.139347053

VASP's OUTCAR for polymorph S589, relaxed in r2SCAN+rVV10
  FREE ENERGIE OF THE ION-ELECTRON SYSTEM (eV)
  ---------------------------------------------------
  free  energy   TOTEN  =      -276.34453250 eV
  energy  without entropy=     -276.34453250  energy(sigma->0) =     -276.34453250
  in kB      -2.59602    -2.84122    -2.78347     0.00000    -0.00000     0.01061
  external pressure =       -2.74 kB  Pullay stress =        0.00 kB
 VOLUME and BASIS-vectors are now :
 -----------------------------------------------------------------------------
  energy-cutoff  :      600.00
  volume of cell :      437.80
      direct lattice vectors                 reciprocal lattice vectors
    -0.432439534  0.000000000  7.318627062     0.000108163 -0.000000000  0.136644041
     7.197388220 -4.155892090 -0.005697208     0.069472894 -0.120311112  0.004104981
     7.197388220  4.155892090 -0.005697208     0.069472894  0.120311112  0.004104981
  length of vectors
     7.331391820  8.311069048  8.311069048     0.136644083  0.138989559  0.138989559

VASP's OUTCAR for polymorph S622, relaxed in r2SCAN+D3(BJ)
  FREE ENERGIE OF THE ION-ELECTRON SYSTEM (eV)
  ---------------------------------------------------
  free  energy   TOTEN  =      -564.48447920 eV
  energy  without entropy=     -564.48447920  energy(sigma->0) =     -564.48447920
 Edisp (eV)   -4.04360
  in kB      -1.81707    -3.01311    -1.79876     0.00000     0.00000     0.31529
  external pressure =       -2.21 kB  Pullay stress =        0.00 kB
 VOLUME and BASIS-vectors are now :
 -----------------------------------------------------------------------------
  energy-cutoff  :      600.00
  volume of cell :      874.61
      direct lattice vectors                 reciprocal lattice vectors
     7.321702450  0.000000000 -0.005113721     0.136589935  0.000000000  0.013857617
     0.000000000  8.310614150  0.000000000     0.000000000  0.120328051  0.000000000
    -1.458370121  0.000000000 14.374670838     0.000048591  0.000000000  0.069571740
  length of vectors
     7.321704235  8.310614150 14.448460303     0.137291092  0.120328051  0.069571757

VASP's OUTCAR for polymorph S622, relaxed in r2SCAN+D4
  FREE ENERGIE OF THE ION-ELECTRON SYSTEM (eV)
  ---------------------------------------------------
  free  energy   TOTEN  =      -563.43128462 eV
  energy  without entropy=     -563.43128462  energy(sigma->0) =     -563.43128462
  Edisp (eV):   -2.93508
  in kB      -1.89527    -3.09235    -1.96675     0.00000     0.00000     0.28327
  external pressure =       -2.32 kB  Pullay stress =        0.00 kB
 VOLUME and BASIS-vectors are now :
 -----------------------------------------------------------------------------
  energy-cutoff  :      600.00
  volume of cell :      889.60
      direct lattice vectors                 reciprocal lattice vectors
     7.366416694  0.000000000  0.012816415     0.135727893  0.000000000  0.013403367
     0.000000000  8.326729568  0.000000000     0.000000000  0.120095170  0.000000000
    -1.431978448  0.000000000 14.500790480    -0.000119962  0.000000000  0.068949911
  length of vectors
     7.366427843  8.326729568 14.571324127     0.136388090  0.120095170  0.068950016

VASP's OUTCAR for polymorph S622, relaxed in r2SCAN+rVV10
  FREE ENERGIE OF THE ION-ELECTRON SYSTEM (eV)
  ---------------------------------------------------
  free  energy   TOTEN  =      -552.65806595 eV
  energy  without entropy=     -552.65806595  energy(sigma->0) =     -552.65806595
  in kB      -1.58366    -2.93704    -2.04089     0.00000     0.00000     0.28283
  external pressure =       -2.19 kB  Pullay stress =        0.00 kB
 VOLUME and BASIS-vectors are now :
 -----------------------------------------------------------------------------
  energy-cutoff  :      600.00
  volume of cell :      874.31
      direct lattice vectors                 reciprocal lattice vectors
     7.314583255 -0.000000000 -0.016872420     0.136744203 -0.000000000  0.013445629
     0.000000000  8.315233316  0.000000000     0.000000000  0.120261208  0.000000000
    -1.413754666  0.000000000 14.378111629     0.000160467 -0.000000000  0.069565941
  length of vectors
     7.314602715  8.315233316 14.447449472     0.137403647  0.120261208  0.069566126

VASP's OUTCAR for GaPd2, relaxed in r2SCAN+D3(BJ)
  FREE ENERGIE OF THE ION-ELECTRON SYSTEM (eV)
  ---------------------------------------------------
  free  energy   TOTEN  =      -228.70146772 eV
  energy  without entropy=     -228.67525892  energy(sigma->0) =     -228.68836332
 Edisp (eV)   -3.30019
  in kB     -14.70097    -9.04943   -14.31923    -0.00000     0.00000     0.00000
  external pressure =      -12.69 kB  Pullay stress =        0.00 kB
 VOLUME and BASIS-vectors are now :
 -----------------------------------------------------------------------------
  energy-cutoff  :      600.00
  volume of cell :      172.48
      direct lattice vectors                 reciprocal lattice vectors
     0.000000000 -4.021415062  0.000000000    -0.000000000 -0.248668686 -0.000000000
    -5.515648186  0.000000000  0.000000000    -0.181302354 -0.000000000 -0.000000000
     0.000000000  0.000000000 -7.776346542    -0.000000000 -0.000000000 -0.128595092
  length of vectors
     4.021415062  5.515648186  7.776346542     0.248668686  0.181302354  0.128595092

VASP's OUTCAR for GaPd2, relaxed in r2SCAN+D4
  FREE ENERGIE OF THE ION-ELECTRON SYSTEM (eV)
  ---------------------------------------------------
  free  energy   TOTEN  =      -227.56808681 eV
  energy  without entropy=     -227.54159597  energy(sigma->0) =     -227.55484139
  Edisp (eV):   -2.14726
  in kB     -14.37750    -8.94290   -13.78461     0.00000     0.00000     0.00000
  external pressure =      -12.37 kB  Pullay stress =        0.00 kB
 VOLUME and BASIS-vectors are now :
 -----------------------------------------------------------------------------
  energy-cutoff  :      600.00
  volume of cell :      173.88
      direct lattice vectors                 reciprocal lattice vectors
     0.000000000 -4.027911464  0.000000000    -0.000000000 -0.248267622 -0.000000000
    -5.538332410  0.000000000  0.000000000    -0.180559765 -0.000000000 -0.000000000
     0.000000000  0.000000000 -7.794533530    -0.000000000 -0.000000000 -0.128295041
  length of vectors
     4.027911464  5.538332410  7.794533530     0.248267622  0.180559765  0.128295041

VASP's OUTCAR for GaPd2, relaxed in r2SCAN+rVV10
  FREE ENERGIE OF THE ION-ELECTRON SYSTEM (eV)
  ---------------------------------------------------
  free  energy   TOTEN  =      -220.31522462 eV
  energy  without entropy=     -220.28880268  energy(sigma->0) =     -220.30201365
  in kB     -16.09580   -10.58027   -15.60218     0.00000     0.00000     0.00000
  external pressure =      -14.09 kB  Pullay stress =        0.00 kB
 VOLUME and BASIS-vectors are now :
 -----------------------------------------------------------------------------
  energy-cutoff  :      600.00
  volume of cell :      173.62
      direct lattice vectors                 reciprocal lattice vectors
     0.000000000 -4.028372525  0.000000000    -0.000000000 -0.248239207 -0.000000000
    -5.530726704  0.000000000  0.000000000    -0.180808066 -0.000000000 -0.000000000
     0.000000000  0.000000000 -7.792841912    -0.000000000 -0.000000000 -0.128322891
  length of vectors
     4.028372525  5.530726704  7.792841912     0.248239207  0.180808066  0.128322891

VASP's OUTCAR for LiI (P6_3mc), relaxed in r2SCAN+D3(BJ)
  FREE ENERGIE OF THE ION-ELECTRON SYSTEM (eV)
  ---------------------------------------------------
  free  energy   TOTEN  =       -63.39645674 eV
  energy  without entropy=      -63.39645674  energy(sigma->0) =      -63.39645674
 Edisp (eV)   -0.42629
  in kB      -0.81765    -0.81765    -0.42690     0.00000     0.00000     0.00000
  external pressure =       -0.69 kB  Pullay stress =        0.00 kB
 VOLUME and BASIS-vectors are now :
 -----------------------------------------------------------------------------
  energy-cutoff  :      600.00
  volume of cell :      128.43
      direct lattice vectors                 reciprocal lattice vectors
     4.510935555 -0.000000000  0.000000000     0.221683504  0.127989031  0.000000000
    -2.255467778  3.906584786  0.000000000     0.000000000  0.255978061  0.000000000
     0.000000000  0.000000000  7.287874116     0.000000000  0.000000000  0.137214225
  length of vectors
     4.510935555  4.510935555  7.287874116     0.255978061  0.255978061  0.137214225

VASP's OUTCAR for LiI (P6_3mc), relaxed in r2SCAN+D4
  FREE ENERGIE OF THE ION-ELECTRON SYSTEM (eV)
  ---------------------------------------------------
  free  energy   TOTEN  =       -63.20101440 eV
  energy  without entropy=      -63.20101440  energy(sigma->0) =      -63.20101440
  Edisp (eV):   -0.22621
  in kB      -0.63374    -0.63374    -0.33446     0.00000     0.00000     0.00000
  external pressure =       -0.53 kB  Pullay stress =        0.00 kB
 VOLUME and BASIS-vectors are now :
 -----------------------------------------------------------------------------
  energy-cutoff  :      600.00
  volume of cell :      130.38
      direct lattice vectors                 reciprocal lattice vectors
     4.533200736 -0.000000000  0.000000000     0.220594688  0.127360402  0.000000000
    -2.266600368  3.925866997  0.000000000     0.000000000  0.254720805  0.000000000
     0.000000000  0.000000000  7.326069648     0.000000000  0.000000000  0.136498839
  length of vectors
     4.533200736  4.533200736  7.326069648     0.254720805  0.254720805  0.136498839

VASP's OUTCAR for LiI (P6_3mc), relaxed in r2SCAN+rVV10
  FREE ENERGIE OF THE ION-ELECTRON SYSTEM (eV)
  ---------------------------------------------------
  free  energy   TOTEN  =       -62.28722762 eV
  energy  without entropy=      -62.28722762  energy(sigma->0) =      -62.28722762
  in kB      -0.33355    -0.33355     0.13015     0.00000    -0.00000     0.00000
  external pressure =       -0.18 kB  Pullay stress =        0.00 kB
 VOLUME and BASIS-vectors are now :
 -----------------------------------------------------------------------------
  energy-cutoff  :      600.00
  volume of cell :      129.05
      direct lattice vectors                 reciprocal lattice vectors
     4.515501309  0.000000000  0.000000000     0.221459353  0.127859617 -0.000000000
    -2.257750654  3.910538844  0.000000000     0.000000000  0.255719235  0.000000000
     0.000000000  0.000000000  7.308484060     0.000000000 -0.000000000  0.136827281
  length of vectors
     4.515501309  4.515501309  7.308484060     0.255719235  0.255719235  0.136827281

VASP's OUTCAR for LiGaI4, relaxed in r2SCAN+D3(BJ)
  FREE ENERGIE OF THE ION-ELECTRON SYSTEM (eV)
  ---------------------------------------------------
  free  energy   TOTEN  =      -478.99277473 eV
  energy  without entropy=     -478.99277473  energy(sigma->0) =     -478.99277473
 Edisp (eV)   -2.97248
  in kB      -1.00466    -0.92822    -0.84108     0.00000     0.00000     0.10446
  external pressure =       -0.92 kB  Pullay stress =        0.00 kB
 VOLUME and BASIS-vectors are now :
 -----------------------------------------------------------------------------
  energy-cutoff  :      600.00
  volume of cell :      873.00
      direct lattice vectors                 reciprocal lattice vectors
     0.000000000 -7.380223762  0.000000000     0.000000000 -0.135497247  0.000000000
    -8.053283425  0.000000000  0.003737780    -0.124175718  0.000000000 -0.005952336
     0.704098520  0.000000000-14.688676828    -0.000031599  0.000000000 -0.068081166
  length of vectors
     7.380223762  8.053284292 14.705542549     0.135497247  0.124318298  0.068081174

VASP's OUTCAR for LiGaI4, relaxed in r2SCAN+D4
  FREE ENERGIE OF THE ION-ELECTRON SYSTEM (eV)
  ---------------------------------------------------
  free  energy   TOTEN  =      -478.32177368 eV
  energy  without entropy=     -478.32177368  energy(sigma->0) =     -478.32177368
  Edisp (eV):   -2.26318
  in kB      -1.10273    -0.91034    -0.87981     0.00000     0.00000     0.08142
  external pressure =       -0.96 kB  Pullay stress =        0.00 kB
 VOLUME and BASIS-vectors are now :
 -----------------------------------------------------------------------------
  energy-cutoff  :      600.00
  volume of cell :      886.44
      direct lattice vectors                 reciprocal lattice vectors
     0.000000000 -7.434695738  0.000000000     0.000000000 -0.134504496  0.000000000
    -8.078630719  0.000000000  0.002638644    -0.123785283  0.000000000 -0.005906996
     0.704290128  0.000000000-14.758897938    -0.000022131  0.000000000 -0.067756793
  length of vectors
     7.434695738  8.078631150 14.775692638     0.134504496  0.123926142  0.067756796

VASP's OUTCAR for LiGaI4, relaxed in r2SCAN+rVV10
  FREE ENERGIE OF THE ION-ELECTRON SYSTEM (eV)
  ---------------------------------------------------
  free  energy   TOTEN  =      -469.93342467 eV
  energy  without entropy=     -469.93342467  energy(sigma->0) =     -469.93342467
  in kB      -1.33951    -1.25370    -1.12576     0.00000     0.00000     0.08741
  external pressure =       -1.24 kB  Pullay stress =        0.00 kB
 VOLUME and BASIS-vectors are now :
 -----------------------------------------------------------------------------
  energy-cutoff  :      600.00
  volume of cell :      871.35
      direct lattice vectors                 reciprocal lattice vectors
     0.000000000 -7.366823940 -0.000000000     0.000000000 -0.135743708  0.000000000
    -8.056284056 -0.000000000  0.005830382    -0.124130909  0.000000000 -0.005807567
     0.686922450  0.000000000-14.682276470    -0.000049293  0.000000000 -0.068111635
  length of vectors
     7.366823940  8.056286166 14.698336804     0.135743708  0.124266690  0.068111653

VASP's OUTCAR for LiI (Fm-3m), relaxed in r2SCAN+D3(BJ)
  FREE ENERGIE OF THE ION-ELECTRON SYSTEM (eV)
  ---------------------------------------------------
  free  energy   TOTEN  =       -31.69890717 eV
  energy  without entropy=      -31.69890717  energy(sigma->0) =      -31.69890717
 Edisp (eV)   -0.25807
  in kB      -0.53149    -0.53149    -0.53149     0.00000     0.00000     0.00000
  external pressure =       -0.53 kB  Pullay stress =        0.00 kB
 VOLUME and BASIS-vectors are now :
 -----------------------------------------------------------------------------
  energy-cutoff  :      600.00
  volume of cell :       52.72
      direct lattice vectors                 reciprocal lattice vectors
     0.000000000  2.976192437  2.976192437    -0.167999889  0.167999889  0.167999889
     2.976192437 -0.000000000  2.976192437     0.167999889 -0.167999889  0.167999889
     2.976192437  2.976192437 -0.000000000     0.167999889  0.167999889 -0.167999889
  length of vectors
     4.208971708  4.208971708  4.208971708     0.290984344  0.290984344  0.290984344

VASP's OUTCAR for LiI (Fm-3m), relaxed in r2SCAN+D4
  FREE ENERGIE OF THE ION-ELECTRON SYSTEM (eV)
  ---------------------------------------------------
  free  energy   TOTEN  =       -31.57801816 eV
  energy  without entropy=      -31.57801816  energy(sigma->0) =      -31.57801816
  Edisp (eV):   -0.13405
  in kB      -0.47600    -0.47600    -0.47600     0.00000    -0.00000     0.00000
  external pressure =       -0.48 kB  Pullay stress =        0.00 kB
 VOLUME and BASIS-vectors are now :
 -----------------------------------------------------------------------------
  energy-cutoff  :      600.00
  volume of cell :       53.67
      direct lattice vectors                 reciprocal lattice vectors
    -0.000000000  2.993842353  2.993842353    -0.167009462  0.167009462  0.167009462
     2.993842353 -0.000000000  2.993842353     0.167009462 -0.167009462  0.167009462
     2.993842353  2.993842353 -0.000000000     0.167009462  0.167009462 -0.167009462
  length of vectors
     4.233932460  4.233932460  4.233932460     0.289268873  0.289268873  0.289268873

VASP's OUTCAR for LiI (Fm-3m), relaxed in r2SCAN+rVV10
  FREE ENERGIE OF THE ION-ELECTRON SYSTEM (eV)
  ---------------------------------------------------
  free  energy   TOTEN  =       -31.14570353 eV
  energy  without entropy=      -31.14570353  energy(sigma->0) =      -31.14570353
  in kB      -0.31476    -0.31476    -0.31476    -0.00000    -0.00000    -0.00000
  external pressure =       -0.31 kB  Pullay stress =        0.00 kB
 VOLUME and BASIS-vectors are now :
 -----------------------------------------------------------------------------
  energy-cutoff  :      600.00
  volume of cell :       53.26
      direct lattice vectors                 reciprocal lattice vectors
    -0.000000000  2.986183640  2.986183640    -0.167437794  0.167437794  0.167437794
     2.986183640  0.000000000  2.986183640     0.167437794 -0.167437794  0.167437794
     2.986183640  2.986183640  0.000000000     0.167437794  0.167437794 -0.167437794
  length of vectors
     4.223101404  4.223101404  4.223101404     0.290010766  0.290010766  0.290010766

VASP's OUTCAR for GaI3 gas, relaxed in r2SCAN+D3(BJ)
  FREE ENERGIE OF THE ION-ELECTRON SYSTEM (eV)
  ---------------------------------------------------
  free  energy   TOTEN  =       -86.90392355 eV
  energy  without entropy=      -86.90392355  energy(sigma->0) =      -86.90392355
 Edisp (eV)   -0.05568
  in kB      -0.06747    -0.07033    -0.06947    -0.00118     0.00009     0.00029
  external pressure =       -0.07 kB  Pullay stress =        0.00 kB
 VOLUME and BASIS-vectors are now :
 -----------------------------------------------------------------------------
  energy-cutoff  :      600.00
  volume of cell :     3093.93
      direct lattice vectors                 reciprocal lattice vectors
    14.079790000 -0.000000000 -0.000000000     0.071023787 -0.000000000 -0.000000000
     0.000000000 14.524690000 -0.000000000     0.000000000  0.068848285  0.000000000
     0.000000000 -0.000000000 15.128920000     0.000000000  0.000000000  0.066098571
  length of vectors
    14.079790000 14.524690000 15.128920000     0.071023787  0.068848285  0.066098571

VASP's OUTCAR for GaI3 gas, relaxed in r2SCAN+D4
  FREE ENERGIE OF THE ION-ELECTRON SYSTEM (eV)
  ---------------------------------------------------
  free  energy   TOTEN  =       -86.89729995 eV
  energy  without entropy=      -86.89729995  energy(sigma->0) =      -86.89729995
  Edisp (eV):   -0.04905
  in kB      -0.06736    -0.07028    -0.06962    -0.00110     0.00007     0.00030
  external pressure =       -0.07 kB  Pullay stress =        0.00 kB
 VOLUME and BASIS-vectors are now :
 -----------------------------------------------------------------------------
  energy-cutoff  :      600.00
  volume of cell :     3093.93
      direct lattice vectors                 reciprocal lattice vectors
    14.079790000 -0.000000000 -0.000000000     0.071023787 -0.000000000 -0.000000000
     0.000000000 14.524690000 -0.000000000     0.000000000  0.068848285  0.000000000
     0.000000000 -0.000000000 15.128920000     0.000000000  0.000000000  0.066098571
  length of vectors
    14.079790000 14.524690000 15.128920000     0.071023787  0.068848285  0.066098571

VASP's OUTCAR for GaI3 gas, relaxed in r2SCAN+rVV10
  FREE ENERGIE OF THE ION-ELECTRON SYSTEM (eV)
  ---------------------------------------------------
  free  energy   TOTEN  =       -85.14285252 eV
  energy  without entropy=      -85.14285252  energy(sigma->0) =      -85.14285252
  in kB      -0.06374    -0.06550    -0.06729     0.00263    -0.00128    -0.00061
  external pressure =       -0.07 kB  Pullay stress =        0.00 kB
 VOLUME and BASIS-vectors are now :
 -----------------------------------------------------------------------------
  energy-cutoff  :      600.00
  volume of cell :     3093.93
      direct lattice vectors                 reciprocal lattice vectors
    14.079790000  0.000000000  0.000000000     0.071023787 -0.000000000 -0.000000000
     0.000000000 14.524690000 -0.000000000    -0.000000000  0.068848285  0.000000000
     0.000000000 -0.000000000 15.128920000    -0.000000000  0.000000000  0.066098571
  length of vectors
    14.079790000 14.524690000 15.128920000     0.071023787  0.068848285  0.066098571

VASP's OUTCAR for I2 gas, relaxed in r2SCAN+D3(BJ)
  FREE ENERGIE OF THE ION-ELECTRON SYSTEM (eV)
  ---------------------------------------------------
  free  energy   TOTEN  =       -48.65975800 eV
  energy  without entropy=      -48.65975800  energy(sigma->0) =      -48.65975800
 Edisp (eV)   -0.01317
  in kB      -0.01318    -0.01318    -0.01511    -0.00028    -0.00023     0.00013
  external pressure =       -0.01 kB  Pullay stress =        0.00 kB
 VOLUME and BASIS-vectors are now :
 -----------------------------------------------------------------------------
  energy-cutoff  :      600.00
  volume of cell :     2071.44
      direct lattice vectors                 reciprocal lattice vectors
    12.469020000 -0.000000000 -0.000000000     0.080198765 -0.000000000 -0.000000000
     0.000000000 12.661640000 -0.000000000     0.000000000  0.078978710 -0.000000000
     0.000000000  0.000000000 13.120460000     0.000000000  0.000000000  0.076216840
  length of vectors
    12.469020000 12.661640000 13.120460000     0.080198765  0.078978710  0.076216840

VASP's OUTCAR for I2 gas, relaxed in r2SCAN+D4
  FREE ENERGIE OF THE ION-ELECTRON SYSTEM (eV)
  ---------------------------------------------------
  free  energy   TOTEN  =       -48.65735177 eV
  energy  without entropy=      -48.65735177  energy(sigma->0) =      -48.65735177
  Edisp (eV):   -0.01076
  in kB      -0.01288    -0.01289    -0.01488    -0.00033    -0.00036     0.00021
  external pressure =       -0.01 kB  Pullay stress =        0.00 kB
 VOLUME and BASIS-vectors are now :
 -----------------------------------------------------------------------------
  energy-cutoff  :      600.00
  volume of cell :     2071.44
      direct lattice vectors                 reciprocal lattice vectors
    12.469020000  0.000000000  0.000000000     0.080198765 -0.000000000 -0.000000000
     0.000000000 12.661640000 -0.000000000     0.000000000  0.078978710  0.000000000
     0.000000000 -0.000000000 13.120460000     0.000000000  0.000000000  0.076216840
  length of vectors
    12.469020000 12.661640000 13.120460000     0.080198765  0.078978710  0.076216840

VASP's OUTCAR for I2 gas, relaxed in r2SCAN+rVV10
  FREE ENERGIE OF THE ION-ELECTRON SYSTEM (eV)
  ---------------------------------------------------
  free  energy   TOTEN  =       -47.90329390 eV
  energy  without entropy=      -47.90329390  energy(sigma->0) =      -47.90329390
  in kB      -0.01279    -0.01290    -0.01514    -0.00013     0.00012    -0.00009
  external pressure =       -0.01 kB  Pullay stress =        0.00 kB
 VOLUME and BASIS-vectors are now :
 -----------------------------------------------------------------------------
  energy-cutoff  :      600.00
  volume of cell :     2071.44
      direct lattice vectors                 reciprocal lattice vectors
    12.469020000 -0.000000000 -0.000000000     0.080198765 -0.000000000 -0.000000000
     0.000000000 12.661640000 -0.000000000     0.000000000  0.078978710  0.000000000
     0.000000000 -0.000000000 13.120460000     0.000000000  0.000000000  0.076216840
  length of vectors
    12.469020000 12.661640000 13.120460000     0.080198765  0.078978710  0.076216840
